# Carrier masses: Sr2CdSi6Pb3O18, polymorph S37

The nominal charges in Sr2CdSi6Pb3O18 are Sr +2, Cd +2, Si +4, Pb +2 and O -2.

Band edges (VASP, r²SCAN without spin–orbit coupling; interpolated by BoltzTraP2)
| State | Share that it stands for at 300 K | k-points | Valence top (eV) | Conduction bottom (eV) | Gap (eV) | Fit's miss at held-out points (meV) |
| --- | --- | --- | --- | --- | --- | --- |
| S37 | 1.00 | 96 | 2.913 | 7.031 | 4.118 | 1.2 |

Effective masses at 300 K and a net doping of 10¹⁷ per cm³, in mₑ (BoltzTraP2; the conductivity mass is the harmonic mean of three perpendicular axes; k and [u v w], a lattice direction within 8°, refer to the cell that was run, which may be oblique and unlike the conventional one, and directions in round brackets are Cartesian in its frame; ± is the largest change with a tenth of the k-points left out)
| State | Carriers | Edge's character in the run that relaxed the cell | Edge at k | Valleys there, with spin | Band's width (eV) | Conductivity mass | Lightest | Heaviest | Density-of-states mass |
| --- | --- | --- | --- | --- | --- | --- | --- | --- | --- |
| S37 | holes | O p 67%, Pb s 26% | (0.5, 0.5, 0.5) | 2 | 0.12 | 8.14 ± 0.07 | 3.3 along [1 0 0] | over 30 along [0 1 −1] | 6.7 |
| S37 | electrons | Pb p 38%, O p 21%, O s 14%, Cd s 10% | (0.5, 0.5, 0.5) | 2 | 0.35 | 1.64 ± 0.03 | 0.79 along [−1 0 1] | 5.8 along (−0.05, 0.90, 0.43) | 2.2 |

The undoped crystal, with the gap for atoms at rest widened by 2.14 eV, as the dielectric-dependent hybrid of r²SCAN widens it
| State | T (K) | Gap (eV) | N_c (per cm³) | N_v (per cm³) | Carriers of each kind (per cm³) |
| --- | --- | --- | --- | --- | --- |
| S37 | 300 | 6.25 | 8.4×10¹⁹ | 4.3×10²⁰ | 5.6×10⁻³³ |
| S37 | 600 | 6.25 | 3.3×10²⁰ | 1.2×10²¹ | 3.3×10⁻⁶ |
| S37 | 900 | 6.25 | 6.5×10²⁰ | 1.8×10²¹ | 3300 |

The doped crystal at 300 K with one time between collisions (none for a conductivity mass over 3, and no Hall factor across an axis with such a mass)
| State | Carriers | Hall factor at 10¹⁷, for a field along the lightest, middle and heaviest axes |
| --- | --- | --- |
| S37 | electrons | none, none, 0.81 |

No mobility from the Boltzmann equation
For holes: The holes' conductivity mass is over 3 electron masses, so they would go only about an atomic spacing between collisions, and band transport doesn't describe them.
For electrons: It would need the static permittivity and the elastic constants of this cell from DFT.

Wall time and hardware
VASP, r²SCAN, the density and the bands at 96 k-points, with their fit; 60 atoms; 7368 s on 16 CPUs (AMD EPYC)
BoltzTraP2, four fits of the bands with their transport sums; 60 atoms; 13 s on 4 CPUs (AMD EPYC)
BoltzTraP2, one fit with the sums for the Hall factor; 60 atoms; 9 s on 16 CPUs (AMD EPYC)
